# Thermodynamic integration for SrCl2: Sr6Eu3Mn2CoCl24

Its self-consistent runs, the preliminary ones and those for corrections included. Energies and band edges depend on the program, functional, cutoff and k-points. VASP's pressures are less well converged than its energies
| Program | Functional | Cutoff (eV) | Cell | Å³/atom | k-points | Energy (eV) | Pressure (GPa) | Largest force (eV/Å) |
| --- | --- | --- | --- | --- | --- | --- | --- | --- |
| VASP | r2scan+rvv10 | 600 | Sr4Cl8 | 25.291 | 12 | −159.10289 | 0.062 | 0.0048 |
| VASP | r2scan+rvv10 | 600 | Sr8Cl16 | 25.149 | 4 | −317.28707 | 1.011 | 1.2285 |
| VASP | r2scan+rvv10 | 600 | Sr8Cl16 | 33.908 | 5 | −308.81958 | 0.583 | 3.5627 |
| VASP | r2scan+rvv10 | 600 | Sr12Cl24 | 30.760 | 4 | −464.12972 | 1.547 | 4.3536 |
| VASP | r2scan+rvv10 | 600 | Sr12Cl24 | 35.569 | 3 | −464.78230 | −0.608 | 3.0969 |
| VASP | r2scan+rvv10 | 600 | Sr8Cl16 | 30.179 | 4 | −313.48478 | −1.247 | 1.9827 |
| VASP | r2scan+rvv10 | 600 | Sr8Cl16 | 26.999 | 5 | −316.16556 | −1.148 | 1.2971 |
| VASP | r2scan+rvv10 | 600 | Sr12Cl24 | 37.690 | 4 | −462.04224 | −0.768 | 2.2461 |
| VASP | r2scan+rvv10 | 600 | Sr12Cl24 | 29.736 | 3 | −470.42368 | −1.600 | 1.7591 |
| VASP | r2scan+rvv10 | 600 | Sr8Cl16 | 45.066 | 4 | −303.70590 | −1.494 | 2.7177 |
| VASP | r2scan+rvv10 | 600 | Sr8Cl16 | 27.791 | 5 | −316.23380 | −1.709 | 0.9467 |
| VASP | r2scan+rvv10 | 600 | Sr12Cl24 | 26.139 | 4 | −475.59618 | −0.447 | 0.9576 |
| VASP | r2scan+rvv10 | 600 | Sr12Cl24 | 25.656 | 3 | −474.09973 | 1.085 | 1.4744 |
| VASP | r2scan+rvv10 | 600 | Sr8Cl16 | 32.331 | 4 | −311.34564 | −1.204 | 1.3998 |
| VASP | r2scan+rvv10 | 600 | Sr8Cl16 | 35.691 | 5 | −307.65811 | −1.730 | 1.9161 |
| VASP | r2scan+rvv10 | 600 | Sr12Cl24 | 33.545 | 4 | −464.76552 | −1.321 | 1.9374 |
| VASP | r2scan+rvv10 | 600 | Sr12Cl24 | 42.945 | 3 | −459.07785 | −1.096 | 3.2345 |
